# A swap for S2: HfMo3F22

Its self-consistent runs, the preliminary ones and those for corrections included. Energies and band edges depend on the cutoff and k-points, and different programs and functionals share no zero. A gap that is reported also takes in k-points off these meshes
| Program | Functional | Cutoff (eV) | Cell | Å³/atom | k-points | Energy (eV) | Band edges on its mesh (eV) | Pressure (GPa) | Largest force (eV/Å) |
| --- | --- | --- | --- | --- | --- | --- | --- | --- | --- |
| Our DFT code | r2scan+rvv10 | 500 | Hf2Mo6F44 | 13.544 | 10 | −96894.46305 | 0.4897 4.6338 | −0.094 | 0.2320 |
| Our DFT code | r2scan+rvv10 | 500 | Hf2Mo6F44 | 13.597 | 10 | −96894.46709 | 0.4279 4.5937 | −0.000 | 0.0020 |
| Our DFT code | r2scan+rvv10 | 500 | Hf2Mo6F44 | 13.597 | 31 | −96894.46713 | 0.4293 4.5937 | 0.000 | 0.0019 |
| Our DFT code | r2scan+rvv10 | 500 | Mo12Hf4F88 | 13.597 | 6 | −193786.56910 | 1.8570 3.5895 | −0.205 | 0.0068 |
| Our DFT code | r2scan+rvv10 (spin) | 500 | Mo12Hf4F88 | 13.597 | 6 | −193786.56910 | 1.8570 3.5895 | −0.205 | 0.0068 |
| Our DFT code | r2scan+rvv10 | 500 | Mo12Hf4F88 | 13.597 | 6 | −193785.97503 | 1.6855 3.5961 | 0.793 | 0.0196 |
| Our DFT code | r2scan+rvv10 (spin) | 500 | Mo12Hf4F88 | 13.597 | 6 | −193785.97503 | 1.6855 3.5960 | 0.793 | 0.0196 |
| Our DFT code | r2scan+rvv10 | 500 | Mo12Hf4F88 | 13.597 | 6 | −193784.86775 | 2.8431 2.9645 | 0.045 | 0.0113 |
| Our DFT code | r2scan+rvv10 (spin) | 500 | Mo12Hf4F88 | 13.597 | 6 | −193784.87437 | 2.8380 2.9200 | 0.070 | 0.1457 |
| Our DFT code | r2scan+rvv10 (spin) | 500 | Mo12Hf4F88 | 13.597 | 6 | −193784.87423 | 2.8378 2.9198 | 0.069 | 0.1469 |
| Our DFT code | r2scan+rvv10 (spin) | 500 | Mo12Hf4F88 | 13.597 | 6 | −193784.87671 | 2.7950 2.8566 | 0.060 | 0.0217 |
| Our DFT code | r2scan+rvv10 | 500 | Hf2Mo6F44 | 13.597 | 10 | −96894.46714 | 0.4293 4.5937 | −0.001 | 0.0020 |
| Our DFT code | r2scan+rvv10 | 500 | Hf2Mo6F44 | 13.597 | 10 | −96894.46709 | 0.4279 4.5937 |  |  |
| Our DFT code | r2scan+rvv10 | 500 | Hf2Mo6F44 | 13.597 | 20 | −96894.46726 | 0.4302 4.5937 | −0.000 | 0.0019 |
| Our DFT code | r2scan+rvv10 | 500 | Mo12Hf4F88 | 13.597 | 10 | −193786.56933 | 1.8571 3.5895 | −0.205 | 0.0068 |
| Our DFT code | r2scan+rvv10 | 500 | Hf4Mo12F88 | 13.597 | 6 | −193788.93423 | 0.4293 4.5935 | −0.000 | 0.0061 |
